# A swap for S2: Cr2SnCl10

Its self-consistent runs, the preliminary ones and those for corrections included. Energies and band edges depend on the cutoff and k-points, and different programs and functionals share no zero. A gap that is reported also takes in k-points off these meshes
| Program | Functional | Cutoff (eV) | Cell | Å³/atom | k-points | Energy (eV) | Band edges on its mesh (eV) | Pressure (GPa) | Largest force (eV/Å) |
| --- | --- | --- | --- | --- | --- | --- | --- | --- | --- |
| Our DFT code | r2scan+rvv10 (spin) | 500 | Cr8Sn4Cl40 | 27.712 | 4 | −94587.47334 | 1.5916 4.1719 | −0.015 | 0.0238 |
| Our DFT code | r2scan+rvv10 (spin) | 500 | Cr8Sn4Cl40 | 27.791 | 4 | −94587.47468 | 1.5701 4.1496 | 0.001 | 0.0009 |
| Our DFT code | r2scan+rvv10 (spin) | 500 | Cr8Sn4Cl40 | 27.791 | 12 | −94587.47472 | 1.5738 4.1448 | 0.001 | 0.0010 |
| Our DFT code | r2scan+rvv10 (spin) | 500 | Cr16Sn8Cl80 | 27.791 | 3 | −189172.73414 |  | 0.238 | 0.0032 |
| Our DFT code | r2scan+rvv10 (spin) | 500 | Cr16Sn8Cl80 | 27.791 | 3 | −189172.73221 |  | 0.238 | 0.0059 |
| Our DFT code | r2scan+rvv10 (spin) | 500 | Sn8Cr16Cl80 | 27.791 | 3 | −189172.72645 |  | 0.246 | 0.0158 |
| Our DFT code | r2scan+rvv10 (spin) | 500 | Sn8Cr16Cl80 | 27.791 | 3 | −189172.72535 |  | 0.246 | 0.0158 |
| Our DFT code | r2scan+rvv10 (spin) | 500 | Sn8Cr16Cl80 | 27.791 | 3 | −189172.72662 |  | 0.244 | 0.0040 |
| Our DFT code | r2scan+rvv10 (spin) | 500 | Sn8Cr16Cl80 | 27.791 | 3 | −189172.72635 |  | 0.243 | 0.0104 |
| Our DFT code | r2scan+rvv10 (spin) | 500 | Cr8Sn4Cl40 | 27.791 | 8 | −94587.47466 | 1.5702 4.1507 | 0.002 | 0.0009 |
| Our DFT code | r2scan+rvv10 (spin) | 500 | Cr8Sn4Cl40 | 27.791 | 12 | −94587.47472 | 1.5739 4.1447 |  |  |
| Our DFT code | r2scan+rvv10 (spin) | 500 | Cr8Sn4Cl40 | 27.791 | 5 | −94587.47458 | 1.5739 4.1529 | 0.002 | 0.0009 |
| Our DFT code | r2scan+rvv10 (spin) | 500 | Cr16Sn8Cl80 | 27.791 | 5 | −189172.73418 |  | 0.238 | 0.0032 |
| Our DFT code | r2scan+rvv10 (spin) | 500 | Sn8Cr16Cl80 | 27.791 | 5 | −189172.72665 |  | 0.244 | 0.0041 |
| Our DFT code | r2scan+rvv10 (spin) | 500 | Sn8Cr16Cl80 | 27.791 | 5 | −189172.72649 |  | 0.246 | 0.0157 |
| Our DFT code | r2scan+rvv10 (spin) | 500 | Cr16Sn8Cl80 | 27.791 | 3 | −189174.94767 | 1.5738 4.1515 | 0.001 | 0.0110 |
| Our DFT code | r2scan+rvv10 (spin) | 500 | Cr16Sn8Cl80 | 27.791 | 5 | −189174.94782 | 1.5701 4.1501 | 0.001 | 0.0110 |
